# Inelastic neutron scattering: K2Na2Ca10Ag3HgCl28, polymorph F2

The nominal charges in K2Na2Ca10Ag3HgCl28 are K +1, Na +1, Ca +2, Ag +1, Hg +1 and Cl -1.

Inelastic neutron scattering of polymorph F2: peaks of a powder's coherent one-phonon spectrum at 20 K, from the learned potential's phonons, averaged over Q from 2 to 10 1/Å
Polymorph F2 is an ensemble of orderings, and the values are those of ordering F2-1 (P1, 46 atoms) alone. It stands for 61% of the weight at 300 K, which is its own and that of any other orderings that weren't calculated and are assigned to it. It is periodic, so disorder among the sites isn't included.
A peak is a bin, 0.53 meV wide, that stands over three combined standard errors above the dip between it and any higher one. The search starts after the first bin that lies wholly above 0.1 THz, and at most the ten highest are listed.
| Energy (meV) | THz | S (fm² per meV and atom) | Standard error of S over ten batches of directions |
| --- | --- | --- | --- |
| 3.4 | 0.83 | 0.5551 | ±0.0105 |
| 6.6 | 1.60 | 0.7264 | ±0.0135 |
| 15.6 | 3.76 | 0.2379 | ±0.0032 |
| 20.8 | 5.04 | 0.2660 | ±0.0033 |
| 22.4 | 5.42 | 0.1759 | ±0.0031 |
| 25.6 | 6.19 | 0.1274 | ±0.0029 |
| 27.7 | 6.70 | 0.1247 | ±0.0023 |
| 29.3 | 7.08 | 0.1272 | ±0.0023 |
| 30.3 | 7.34 | 0.1310 | ±0.0014 |
| 31.4 | 7.59 | 0.1201 | ±0.0023 |

Limits and warnings
The bars cover the sampling alone. Incoherent scattering, absorption, scattering by several phonons and the modes' widths are left out, as is which Q and E an instrument can reach.
In ordering F2-1 61% of the rms force at 600 K isn't harmonic, so its values at that temperature and above are rough.
For Ag in ordering F2-1 57% of the rms force isn't harmonic at 300 K, so that element's motion is rough from there.
In ordering F2-98 46% of the rms force at 300 K isn't harmonic, so its values at that temperature and above are rough.
For Hg in ordering F2-98 51% of the rms force isn't harmonic at 100 K, so that element's motion is rough from there.
No separate long-range electric term is added to the phonons, so the splitting of longitudinal from transverse optical modes is missing at Γ and rough near it.
Neutrons are strongly absorbed by natural Hg, and that absorption is left out.
The potential has no spins, and magnetic scattering is left out.

Wall time and hardware
The phonons, the pair distributions and the neutron spectra together, in the learned potential, for ordering F2-1 (46 atoms in the cell): 45 s on one H100 and 20 CPU cores, both shared with up to five other calculations.
The phonons, the pair distributions and the neutron spectra together, in the learned potential, for ordering F2-98 (46 atoms in the cell): 51 s on one H100 and 20 CPU cores, both shared with up to five other calculations.
